# Excerpts of the DFT runs: Sr2HSN

Calculated with VASP (r²SCAN+rVV10).

The nominal charges in Sr2HSN are Sr +2, H +1, S -2 and N -3.

VASP, the last line of OSZICAR for every state that had DFT:
polymorph S3, state S3, 40 atoms: 1 F= -.53484588E+03 E0= -.53484588E+03  d E =-.284315E-13
    E0 / atoms = -534.84588 / 40 = -13.37115 eV
polymorph S1, state S1, 20 atoms: 1 F= -.26742221E+03 E0= -.26742221E+03  d E =-.868141E-35
    E0 / atoms = -267.42221 / 20 = -13.37111 eV
polymorph S4, state S4, 10 atoms: 1 F= -.13371090E+03 E0= -.13371090E+03  d E =-.175103E-15
    E0 / atoms = -133.71090 / 10 = -13.37109 eV
polymorph S2, state S2, 30 atoms: 1 F= -.40113201E+03 E0= -.40113201E+03  d E =-.992930E-36
    E0 / atoms = -401.13201 / 30 = -13.37107 eV
polymorph S5, state S5, 40 atoms: 1 F= -.53480557E+03 E0= -.53480557E+03  d E =-.115853E-24
    E0 / atoms = -534.80557 / 40 = -13.37014 eV
polymorph S6, state S6, 30 atoms: 1 F= -.40109425E+03 E0= -.40109425E+03  d E =-.892993E-26
    E0 / atoms = -401.09425 / 30 = -13.36981 eV
polymorph S7, state S7, 30 atoms: 1 F= -.40109335E+03 E0= -.40109335E+03  d E =-.181213E-22
    E0 / atoms = -401.09335 / 30 = -13.36978 eV
polymorph S8, state S8, 20 atoms: 1 F= -.26738833E+03 E0= -.26738833E+03  d E =-.362352E-18
    E0 / atoms = -267.38833 / 20 = -13.36942 eV
polymorph S14, state S14, 60 atoms: 1 F= -.80208616E+03 E0= -.80208616E+03  d E =-.182787E-23
    E0 / atoms = -802.08616 / 60 = -13.36810 eV
polymorph S11, state S11, 10 atoms: 1 F= -.13367583E+03 E0= -.13367583E+03  d E =-.269096E-18
    E0 / atoms = -133.67583 / 10 = -13.36758 eV
polymorph S28, state S28, 60 atoms: 1 F= -.80191040E+03 E0= -.80191040E+03  d E =-.108181E-33
    E0 / atoms = -801.91040 / 60 = -13.36517 eV
polymorph S48, state S48, 40 atoms: 1 F= -.53456911E+03 E0= -.53456911E+03  d E =-.286457E-24
    E0 / atoms = -534.56911 / 40 = -13.36423 eV
polymorph S74, state S74, 40 atoms: 1 F= -.53452848E+03 E0= -.53452848E+03  d E =-.208115E-13
    E0 / atoms = -534.52848 / 40 = -13.36321 eV
polymorph S87, state S87, 20 atoms: 1 F= -.26725928E+03 E0= -.26725928E+03  d E =-.152220E-22
    E0 / atoms = -267.25928 / 20 = -13.36296 eV
polymorph S114, state S114, 40 atoms: 1 F= -.53445679E+03 E0= -.53445679E+03  d E =-.300347E-11
    E0 / atoms = -534.45679 / 40 = -13.36142 eV
polymorph S139, state S139, 20 atoms: 1 F= -.26721725E+03 E0= -.26721725E+03  d E =-.227933E-21
    E0 / atoms = -267.21725 / 20 = -13.36086 eV
polymorph S153, state S153, 20 atoms: 1 F= -.26720757E+03 E0= -.26720757E+03  d E =-.212865E-14
    E0 / atoms = -267.20757 / 20 = -13.36038 eV
polymorph S265, state S265, 20 atoms: 1 F= -.26712940E+03 E0= -.26712940E+03  d E =-.428822E-26
    E0 / atoms = -267.12940 / 20 = -13.35647 eV
polymorph S324, state S324, 20 atoms: 1 F= -.26710166E+03 E0= -.26710166E+03  d E =-.130576E-22
    E0 / atoms = -267.10166 / 20 = -13.35508 eV
polymorph S375, state S375, 20 atoms: 1 F= -.26707060E+03 E0= -.26707060E+03  d E =-.125944E-27
    E0 / atoms = -267.07060 / 20 = -13.35353 eV
polymorph S368, state S368, 60 atoms: 1 F= -.80114027E+03 E0= -.80114027E+03  d E =-.431084E-16
    E0 / atoms = -801.14027 / 60 = -13.35234 eV
polymorph S432, state S432, 10 atoms: 1 F= -.13349219E+03 E0= -.13349219E+03  d E =-.654067E-23
    E0 / atoms = -133.49219 / 10 = -13.34922 eV
The same for the competing phases that are in no reaction up to 1200 K:
NSr2, 3 atoms: 1 F= -.50260894E+02 E0= -.50258934E+02  d E =-.392025E-02  mag=     0.0000
    E0 / atoms = -50.25893 / 3 = -16.75298 eV

VASP's OSZICAR for state S4:
       N       E                     dE             d eps       ncg     rms          rms(c)
DAV:   1    -0.133822969551E+03   -0.13382E+03   -0.16793E+00  2860   0.702E+00    0.230E+01
DAV:   2    -0.133710905610E+03    0.11206E+00   -0.18061E-01  4104   0.398E+00    0.137E+01
DAV:   3    -0.133713113575E+03   -0.22080E-02   -0.79102E-02  3432   0.116E+00    0.178E+00
DAV:   4    -0.133710803905E+03    0.23097E-02   -0.11673E-02  4192   0.795E-01    0.161E+00
DAV:   5    -0.133710925251E+03   -0.12135E-03   -0.86998E-04  3296   0.160E-01    0.101E+00
DAV:   6    -0.133710905365E+03    0.19887E-04   -0.26470E-04  4200   0.794E-02    0.162E-01
DAV:   7    -0.133710902070E+03    0.32944E-05   -0.40250E-05  4332   0.382E-02    0.140E-01
DAV:   8    -0.133710900948E+03    0.11218E-05   -0.98246E-06  3296   0.190E-02
   1 F= -.13371090E+03 E0= -.13371090E+03  d E =-.762676E-30

VASP's OUTCAR for state S4, positions and forces, with the atoms in the order H H N N S S Sr Sr Sr Sr:
 POSITION                                       TOTAL-FORCE (eV/Angst)
 -----------------------------------------------------------------------------------
      0.00000     -6.50878     -0.89902         0.000000      0.000016      0.003799
     -2.00729     -1.47703     -3.90593         0.000000     -0.000016      0.003799
      0.00000     -6.92645     -5.96517        -0.000000     -0.025972     -0.005176
     -2.00729     -1.05937     -2.95826        -0.000000      0.025972     -0.005176
     -2.00729     -5.16251     -2.91467         0.000000      0.001638     -0.002247
      0.00000     -2.82330     -5.92158         0.000000     -0.001638     -0.002247
      0.00000     -2.94279     -2.93303         0.000000      0.018269     -0.004833
     -2.00729     -5.04303     -5.93994         0.000000     -0.018269     -0.004833
      0.00000     -7.28764     -3.54316         0.000000      0.004127      0.008457
     -2.00729     -0.69818     -0.53625        -0.000000     -0.004127      0.008457
 -----------------------------------------------------------------------------------
    total drift:                               -0.000000     -0.000004     -0.005605
